# A search for non-collinear orders for F2-1: Eu3LuMg

Its self-consistent runs, the preliminary ones and those for corrections included. Energies and band edges depend on the cutoff and k-points, and different programs and functionals share no zero
| Program | Functional | Cutoff (eV) | Cell | Å³/atom | k-points | Energy (eV) | Pressure (GPa) | Largest force (eV/Å) |
| --- | --- | --- | --- | --- | --- | --- | --- | --- |
| Our DFT code | r2scan+rvv10 (spin) | 420 | Eu18Lu6Mg6 | 34.857 | 16 | −257999.89477 | 0.190 | 0.3007 |
| Our DFT code | r2scan+rvv10 (spin) | 420 | Eu18Lu6Mg6 | 34.857 | 18 | −257997.80662 | 0.722 | 0.1878 |
| Our DFT code | r2scan+rvv10 (spin) | 420 | Eu18Lu6Mg6 | 34.857 | 18 | −257997.88459 | 0.697 | 0.2836 |
| Our DFT code | r2scan+rvv10 (spin) | 420 | Eu18Lu6Mg6 | 34.857 | 16 | −257999.16739 | 0.393 | 0.5069 |
| Our DFT code | r2scan+rvv10 (spin) | 420 | Eu18Lu6Mg6 | 34.857 | 16 | −257999.46343 | 0.315 | 0.4957 |
| Our DFT code | r2scan+rvv10 (spin) | 420 | Eu18Lu6Mg6 | 34.857 | 16 | −257999.12989 | 0.444 | 0.3795 |
| Our DFT code | r2scan+rvv10 (spin) | 420 | Eu18Lu6Mg6 | 34.857 | 16 | −257998.91502 | 0.386 | 0.4219 |
| Our DFT code | r2scan+rvv10 (spin) | 420 | Eu18Lu6Mg6 | 34.857 | 18 | −257997.85362 | 0.699 | 0.2652 |
| Our DFT code | r2scan+rvv10 (spin) | 420 | Eu18Lu6Mg6 | 34.857 | 18 | −257997.75194 | 0.725 | 0.1885 |
| Our DFT code | r2scan+rvv10 (spin) | 420 | Eu18Lu6Mg6 | 34.857 | 16 | −257999.23506 | 0.322 | 0.3664 |
| Our DFT code | r2scan+rvv10 (spin) | 420 | Eu18Lu6Mg6 | 34.857 | 18 | −257999.53789 | 0.220 | 0.3964 |
| Our DFT code | r2scan+rvv10 (spin) | 420 | Eu18Lu6Mg6 | 34.857 | 16 | −257999.85655 | 0.221 | 0.3772 |
| Our DFT code | r2scan+rvv10 (spin) | 420 | Eu18Lu6Mg6 | 34.857 | 16 | −257999.87154 | 0.188 | 0.4125 |
| Our DFT code | r2scan+rvv10 (spin) | 420 | Eu18Lu6Mg6 | 34.857 | 16 | −257999.88090 | 0.182 | 0.2951 |
